# A search under pressure: Ge2Bi3Sb3F32

DFT here is VASP in r²SCAN+rVV10.

S373 at 5 GPa, as DFT relaxed it:
P1; a 5.877, b 7.629, c 11.005, α 89.8, β 89.7, γ 70.8
Ge 0.960 0.259 0.044
Ge 0.629 0.855 0.550
Bi 0.982 0.059 0.387
Bi 0.956 0.409 0.696
Bi 0.563 0.123 0.869
Sb 0.634 0.824 0.196
Sb 0.292 0.437 0.370
Sb 0.292 0.686 0.872
F 0.656 0.880 0.708
F 0.628 0.584 0.205
F 0.312 0.927 0.539
F 0.307 0.676 0.039
F 0.287 0.181 0.372
F 0.288 0.174 0.032
F 0.262 0.675 0.703
F 0.957 0.505 0.376
F 0.310 0.417 0.203
F 0.957 0.242 0.207
F 0.626 0.827 0.377
F 0.628 0.851 0.027
F 0.952 0.029 0.029
F 0.647 0.067 0.223
F 0.631 0.591 0.850
F 0.298 0.681 0.379
F 0.637 0.338 0.378
F 0.284 0.432 0.867
F 0.636 0.325 0.020
F 0.968 0.238 0.540
F 0.301 0.930 0.860
F 0.652 0.618 0.565
F 0.296 0.925 0.213
F 0.968 0.758 0.214
F 0.297 0.184 0.717
F 0.953 0.770 0.872
F 0.953 0.488 0.041
F 0.677 0.282 0.718
F 0.947 0.791 0.527
F 0.287 0.425 0.542
F 0.637 0.083 0.516
F 0.971 0.253 0.874
Ge has 6 F at 1.73–1.92 Å; Bi has 6 or 8 F at 2.15–2.64 Å; Sb has 6 F at 1.84–1.99 Å.

VASP's OSZICAR for S373 at 5 GPa, and the stress from its OUTCAR, to which the script adds a correction for the finite basis (the Pulay stress):
       N       E                     dE             d eps       ncg     rms          rms(c)
DAV:   1    -0.467364853571E+03   -0.46736E+03   -0.65767E+00 10350   0.293E+01    0.242E+00
DAV:   2    -0.467448677219E+03   -0.83824E-01   -0.14894E+00 12320   0.114E+01    0.295E+00
DAV:   3    -0.467463468449E+03   -0.14791E-01   -0.16536E-01 11940   0.313E+00    0.306E+00
DAV:   4    -0.467465449313E+03   -0.19809E-02   -0.25002E-02 12280   0.169E+00    0.284E+00
DAV:   5    -0.467465623749E+03   -0.17444E-03   -0.23936E-02 11680   0.251E+00    0.195E+00
DAV:   6    -0.467464489734E+03    0.11340E-02   -0.96287E-03 12120   0.143E+00    0.131E+00
DAV:   7    -0.467464672567E+03   -0.18283E-03   -0.36457E-03 12270   0.360E-01    0.120E+00
DAV:   8    -0.467464850647E+03   -0.17808E-03   -0.43412E-04 11220   0.248E-01    0.148E+00
DAV:   9    -0.467464544112E+03    0.30653E-03   -0.34472E-04  8960   0.468E-01    0.105E+00
DAV:  10    -0.467464638824E+03   -0.94712E-04   -0.26651E-03 10230   0.999E-01    0.813E-01
DAV:  11    -0.467464804529E+03   -0.16570E-03   -0.17482E-03 11790   0.196E-01    0.766E-01
DAV:  12    -0.467464549480E+03    0.25505E-03   -0.19108E-04  8750   0.249E-01    0.731E-01
DAV:  13    -0.467464160387E+03    0.38909E-03   -0.55549E-04 10450   0.403E-01    0.583E-01
DAV:  14    -0.467464506722E+03   -0.34634E-03   -0.34751E-03 10440   0.919E-01    0.466E-01
DAV:  15    -0.467464936089E+03   -0.42937E-03   -0.24155E-03 12030   0.267E-01    0.579E-01
DAV:  16    -0.467464872186E+03    0.63903E-04   -0.17075E-04 10820   0.105E-01    0.589E-01
DAV:  17    -0.467465013175E+03   -0.14099E-03   -0.28309E-05  5300   0.107E-01    0.643E-01
DAV:  18    -0.467465065593E+03   -0.52418E-04   -0.71908E-05  7070   0.940E-02    0.688E-01
DAV:  19    -0.467464396429E+03    0.66916E-03   -0.34005E-04  8230   0.343E-01    0.532E-01
DAV:  20    -0.467463827029E+03    0.56940E-03   -0.32267E-03  9620   0.865E-01    0.232E-01
DAV:  21    -0.467464167149E+03   -0.34012E-03   -0.29765E-03 12260   0.248E-01    0.209E-01
DAV:  22    -0.467464054590E+03    0.11256E-03   -0.18628E-04  9060   0.178E-01    0.162E-01
DAV:  23    -0.467464024528E+03    0.30061E-04   -0.83484E-05  7650   0.127E-01    0.161E-01
DAV:  24    -0.467464002347E+03    0.22181E-04   -0.27829E-05  4950   0.858E-02    0.138E-01
DAV:  25    -0.467463995467E+03    0.68806E-05   -0.25044E-05  4700   0.742E-02
   1 F= -.46746400E+03 E0= -.46746400E+03  d E =-.624103E-25
  in kB      46.89504    46.55520    46.67011    -0.04796    -0.06681     0.01911
  external pressure =       46.71 kB  Pullay stress =        0.00 kB

P1 at 5 GPa, as DFT relaxed it:
P1; a 6.784, b 8.083, c 9.035, α 94.7, β 92.5, γ 109.2
Ge 0.829 0.350 0.347
Ge 0.319 0.526 0.555
Bi 0.111 0.058 0.601
Bi 0.874 0.554 0.768
Bi 0.590 0.928 0.351
Sb 0.350 0.479 0.004
Sb 0.098 0.919 0.153
Sb 0.627 0.064 0.821
F 0.873 0.865 0.454
F 0.144 0.093 0.316
F 0.331 0.980 0.806
F 0.298 0.631 0.869
F 0.038 0.733 0.997
F 0.945 0.820 0.729
F 0.384 0.344 0.154
F 0.154 0.771 0.288
F 0.320 0.299 0.849
F 0.073 0.068 0.015
F 0.653 0.891 0.935
F 0.419 0.676 0.150
F 0.805 0.500 0.231
F 0.919 0.158 0.801
F 0.619 0.249 0.699
F 0.856 0.180 0.483
F 0.359 0.987 0.504
F 0.353 0.322 0.513
F 0.116 0.449 0.380
F 0.486 0.639 0.424
F 0.221 0.697 0.601
F 0.543 0.581 0.688
F 0.109 0.403 0.662
F 0.846 0.180 0.215
F 0.563 0.220 0.348
F 0.812 0.490 0.514
F 0.650 0.232 0.981
F 0.059 0.416 0.022
F 0.391 0.984 0.127
F 0.631 0.921 0.644
F 0.642 0.556 0.962
F 0.807 0.837 0.177
Ge has 6 F at 1.71–1.96 Å; Bi has 7 or 10 F at 2.10–2.65 Å; Sb has 6 F at 1.85–1.94 Å.

VASP's OSZICAR for P1 at 5 GPa, and the stress from its OUTCAR, to which the script adds a correction for the finite basis (the Pulay stress):
       N       E                     dE             d eps       ncg     rms          rms(c)
DAV:   1    -0.467317252928E+03   -0.46732E+03   -0.66638E+00 15042   0.377E+01    0.316E+00
DAV:   2    -0.467372551264E+03   -0.55298E-01   -0.19127E+00 15708   0.191E+01    0.246E+00
DAV:   3    -0.467420326429E+03   -0.47775E-01   -0.53767E-01 16608   0.549E+00    0.226E+00
DAV:   4    -0.467427071418E+03   -0.67450E-02   -0.77119E-02 16608   0.261E+00    0.190E+00
DAV:   5    -0.467429895325E+03   -0.28239E-02   -0.23555E-02 16590   0.201E+00    0.484E-01
DAV:   6    -0.467430409716E+03   -0.51439E-03   -0.91862E-03 16329   0.110E+00    0.180E-01
DAV:   7    -0.467430617410E+03   -0.20769E-03   -0.23757E-03 16347   0.395E-01    0.178E-01
DAV:   8    -0.467430679097E+03   -0.61688E-04   -0.51392E-04 12783   0.169E-01    0.214E-01
DAV:   9    -0.467430657456E+03    0.21641E-04   -0.10384E-04  8274   0.277E-01    0.146E-01
DAV:  10    -0.467430640332E+03    0.17124E-04   -0.10741E-04 10758   0.200E-01    0.607E-02
DAV:  11    -0.467430640494E+03   -0.16224E-06   -0.37072E-05  7725   0.942E-02
   1 F= -.46743064E+03 E0= -.46743064E+03  d E =-.171625E-29
  in kB      45.27278    45.46642    45.42934    -0.12700     0.03800    -0.06160
  external pressure =       45.39 kB  Pullay stress =        0.00 kB

P2 at 5 GPa, as DFT relaxed it:
P1; a 6.871, b 8.309, c 8.727, α 92.7, β 91.4, γ 111.4
Ge 0.354 0.506 0.545
Ge 0.624 0.086 0.827
Bi 0.093 0.029 0.652
Bi 0.865 0.502 0.805
Bi 0.560 0.896 0.393
Sb 0.837 0.347 0.338
Sb 0.356 0.501 0.005
Sb 0.088 0.917 0.157
F 0.858 0.870 0.476
F 0.128 0.097 0.306
F 0.345 0.995 0.819
F 0.310 0.648 0.862
F 0.039 0.728 0.009
F 0.982 0.765 0.720
F 0.380 0.355 0.152
F 0.128 0.771 0.306
F 0.319 0.326 0.849
F 0.069 0.049 0.993
F 0.652 0.938 0.948
F 0.398 0.682 0.157
F 0.807 0.504 0.205
F 0.904 0.196 0.806
F 0.612 0.246 0.688
F 0.861 0.180 0.480
F 0.326 0.991 0.517
F 0.323 0.291 0.523
F 0.140 0.448 0.355
F 0.529 0.589 0.397
F 0.320 0.708 0.548
F 0.563 0.567 0.684
F 0.121 0.436 0.652
F 0.839 0.179 0.188
F 0.552 0.217 0.351
F 0.835 0.496 0.510
F 0.645 0.262 0.963
F 0.060 0.426 0.024
F 0.382 0.987 0.139
F 0.640 0.947 0.661
F 0.649 0.591 0.967
F 0.796 0.838 0.188
Ge has 5 or 6 F at 1.72–1.86 Å; Bi has 5 to 9 F at 2.12–2.59 Å; Sb has 6 F at 1.85–1.95 Å.

VASP's OSZICAR for P2 at 5 GPa, and the stress from its OUTCAR, to which the script adds a correction for the finite basis (the Pulay stress):
       N       E                     dE             d eps       ncg     rms          rms(c)
DAV:   1    -0.467206946851E+03   -0.46721E+03   -0.64567E+00 15060   0.352E+01    0.282E+00
DAV:   2    -0.467281426567E+03   -0.74480E-01   -0.21406E+00 16464   0.192E+01    0.247E+00
DAV:   3    -0.467313156158E+03   -0.31730E-01   -0.37453E-01 16635   0.532E+00    0.217E+00
DAV:   4    -0.467317295352E+03   -0.41392E-02   -0.58328E-02 16284   0.309E+00    0.126E+00
DAV:   5    -0.467319752059E+03   -0.24567E-02   -0.24955E-02 16536   0.189E+00    0.361E-01
DAV:   6    -0.467320644621E+03   -0.89256E-03   -0.10161E-02 16608   0.750E-01    0.248E-01
DAV:   7    -0.467320886527E+03   -0.24191E-03   -0.17985E-03 16473   0.497E-01    0.377E-01
DAV:   8    -0.467320847641E+03    0.38886E-04   -0.13082E-03 11298   0.919E-01    0.110E-01
DAV:   9    -0.467320899296E+03   -0.51655E-04   -0.50040E-04 15762   0.145E-01    0.919E-02
DAV:  10    -0.467320907818E+03   -0.85220E-05   -0.80209E-05  9723   0.904E-02
   1 F= -.46732091E+03 E0= -.46732091E+03  d E =-.124539E-28
  in kB      50.30958    50.31034    50.45070    -0.08368     0.02438    -0.02521
  external pressure =       50.36 kB  Pullay stress =        0.00 kB

BiSbF8 at 5 GPa, as DFT relaxed it:
P21212; a 4.748, b 4.883, c 10.774, α 90.0, β 90.0, γ 90.0
Bi 2b 0.500 0.000 0.611
Sb 2b 0.500 0.000 0.165
F 4c 0.253 0.842 0.053
F 4c 0.367 0.263 0.457
F 4c 0.246 0.366 0.706
F 4c 0.283 0.324 0.190
Bi has 6 F at 2.19–2.38 Å; Sb has 6 F at 1.85–1.93 Å.

VASP's OSZICAR for BiSbF8 at 5 GPa, and the stress from its OUTCAR, to which the script adds a correction for the finite basis (the Pulay stress):
       N       E                     dE             d eps       ncg     rms          rms(c)
DAV:   1    -0.262188650963E+03   -0.26219E+03   -0.28499E+00  7752   0.454E+01    0.299E+00
DAV:   2    -0.262067243437E+03    0.12141E+00   -0.61337E-01  8320   0.223E+01    0.988E-01
DAV:   3    -0.262065492982E+03    0.17505E-02   -0.14491E-01  8352   0.764E+00    0.818E-01
DAV:   4    -0.262067175953E+03   -0.16830E-02   -0.22450E-02  8048   0.106E+00    0.104E+00
DAV:   5    -0.262069828670E+03   -0.26527E-02   -0.67545E-03  8352   0.299E+00    0.456E-01
DAV:   6    -0.262066488628E+03    0.33400E-02   -0.12266E-02  7904   0.296E+00    0.619E-01
DAV:   7    -0.262066629196E+03   -0.14057E-03   -0.14787E-03  7792   0.252E-01    0.467E-01
DAV:   8    -0.262066627835E+03    0.13607E-05   -0.12869E-04  7280   0.172E-01    0.308E-01
DAV:   9    -0.262066683965E+03   -0.56130E-04   -0.21074E-04  7896   0.183E-01    0.147E-01
DAV:  10    -0.262066678518E+03    0.54476E-05   -0.10456E-05  3696   0.680E-02
   1 F= -.26206668E+03 E0= -.26206668E+03  d E =-.285773E-79
  in kB      44.94127    45.20730    44.53608     0.00000     0.00000     0.00000
  external pressure =       44.89 kB  Pullay stress =        0.00 kB

SbF5 at 5 GPa, as DFT relaxed it:
C2/m; a 8.959, b 13.520, c 4.631, α 90.0, β 100.6, γ 90.0
Sb 4g 0.500 0.712 0.000
Sb 4i 0.266 0.000 0.743
F 8j 0.377 0.895 0.637
F 4i 0.367 0.000 0.131
F 8j 0.631 0.201 0.864
F 8j 0.122 0.904 0.881
F 4i 0.126 0.000 0.395
F 8j 0.621 0.306 0.365
Sb has 6 F at 1.85–2.04 Å.

VASP's OSZICAR for SbF5 at 5 GPa, and the stress from its OUTCAR, to which the script adds a correction for the finite basis (the Pulay stress):
       N       E                     dE             d eps       ncg     rms          rms(c)
DAV:   1    -0.215309739568E+03   -0.21531E+03   -0.45426E+00  7970   0.541E+01    0.455E+00
DAV:   2    -0.215040347328E+03    0.26939E+00   -0.96790E-01  8320   0.314E+01    0.101E+00
DAV:   3    -0.215045422153E+03   -0.50748E-02   -0.19789E-01  8320   0.700E+00    0.995E-01
DAV:   4    -0.215047170568E+03   -0.17484E-02   -0.18719E-02  8270   0.900E-01    0.126E+00
DAV:   5    -0.215049522705E+03   -0.23521E-02   -0.40228E-03  8320   0.212E+00    0.693E-01
DAV:   6    -0.215047268941E+03    0.22538E-02   -0.14479E-02  7840   0.279E+00    0.165E+00
DAV:   7    -0.215047340600E+03   -0.71659E-04   -0.87398E-04  7820   0.413E-01    0.101E+00
DAV:   8    -0.215047364156E+03   -0.23556E-04   -0.14846E-04  4810   0.738E-02    0.826E-01
DAV:   9    -0.215047392846E+03   -0.28690E-04   -0.44615E-05  5520   0.833E-02    0.485E-01
DAV:  10    -0.215047431837E+03   -0.38991E-04   -0.46929E-05  4540   0.117E-01    0.837E-02
DAV:  11    -0.215047432587E+03   -0.75019E-06   -0.13703E-05  3810   0.537E-02
   1 F= -.21504743E+03 E0= -.21504743E+03  d E =-.433991E-21
  in kB      44.94203    44.83499    45.09339     0.00000    -0.00000     0.03064
  external pressure =       44.96 kB  Pullay stress =        0.00 kB

GeBiF7 at 5 GPa, as DFT relaxed it:
P1; a 4.451, b 6.690, c 6.888, α 106.1, β 102.9, γ 90.0
Ge 0.352 0.189 0.281
Ge 0.649 0.815 0.723
Bi 0.796 0.669 0.226
Bi 0.125 0.325 0.761
F 0.432 0.790 0.461
F 0.596 0.207 0.535
F 0.491 0.944 0.169
F 0.510 0.060 0.826
F 0.354 0.675 0.775
F 0.652 0.325 0.225
F 0.731 0.432 0.912
F 0.288 0.565 0.083
F 0.108 0.185 0.035
F 0.892 0.815 0.970
F 0.202 0.427 0.402
F 0.808 0.574 0.605
F 0.063 0.058 0.355
F 0.951 0.945 0.657
Ge has 6 F at 1.76–1.81 Å; Bi has 8 or 9 F at 2.25–2.69 Å.

VASP's OSZICAR for GeBiF7 at 5 GPa, and the stress from its OUTCAR, to which the script adds a correction for the finite basis (the Pulay stress):
       N       E                     dE             d eps       ncg     rms          rms(c)
DAV:   1    -0.229189390503E+03   -0.22919E+03   -0.28860E+00 12376   0.224E+01    0.151E+00
DAV:   2    -0.229216991557E+03   -0.27601E-01   -0.64815E-01 15616   0.853E+00    0.305E+00
DAV:   3    -0.229221356677E+03   -0.43651E-02   -0.37076E-02 13440   0.155E+00    0.315E+00
DAV:   4    -0.229224430827E+03   -0.30742E-02   -0.88723E-03 14816   0.291E+00    0.271E+00
DAV:   5    -0.229231426261E+03   -0.69954E-02   -0.41816E-02 12240   0.658E+00    0.255E+00
DAV:   6    -0.229220605409E+03    0.10821E-01   -0.17155E-02 15128   0.454E+00    0.218E+00
DAV:   7    -0.229221050218E+03   -0.44481E-03   -0.45303E-03 15032   0.596E-01    0.224E+00
DAV:   8    -0.229220192892E+03    0.85733E-03   -0.84175E-04 13456   0.878E-01    0.186E+00
DAV:   9    -0.229219066200E+03    0.11267E-02   -0.47082E-03 14064   0.229E+00    0.602E-01
DAV:  10    -0.229219143832E+03   -0.77632E-04   -0.39037E-03 15744   0.176E+00    0.344E-01
DAV:  11    -0.229219036581E+03    0.10725E-03   -0.13306E-03 15432   0.365E-01    0.323E-01
DAV:  12    -0.229218979014E+03    0.57566E-04   -0.10214E-04 16040   0.901E-02    0.262E-01
DAV:  13    -0.229218865523E+03    0.11349E-03   -0.75171E-05 11648   0.142E-01    0.147E-01
DAV:  14    -0.229218789307E+03    0.76216E-04   -0.22605E-04 15424   0.195E-01    0.195E-01
DAV:  15    -0.229218793041E+03   -0.37338E-05   -0.54606E-05 11848   0.189E-01    0.115E-01
DAV:  16    -0.229218801965E+03   -0.89247E-05   -0.25629E-05  8960   0.178E-01    0.743E-02
DAV:  17    -0.229218796358E+03    0.56077E-05   -0.15781E-05  6352   0.938E-02    0.619E-02
DAV:  18    -0.229218794573E+03    0.17844E-05   -0.28444E-05  9024   0.525E-02
   1 F= -.22921879E+03 E0= -.22921879E+03  d E =-.149134E-54
  in kB      48.49549    48.40598    48.55769    -0.05447     0.03435    -0.21398
  external pressure =       48.49 kB  Pullay stress =        0.00 kB
